# A search for the voltage window for S2: HfMo3F22

Its self-consistent runs, the preliminary ones and those for corrections included. Energies and band edges depend on the cutoff and k-points, and different programs and functionals share no zero
| Program | Functional | Cutoff (eV) | Cell | Å³/atom | k-points | Energy (eV) | Pressure (GPa) | Largest force (eV/Å) |
| --- | --- | --- | --- | --- | --- | --- | --- | --- |
| VASP | r2scan+rvv10 (spin) | 500 | Hf4F16 | 11.810 | 11 | −317.80547 |  | 0.0531 |
| VASP | r2scan+rvv10 | 600 | Hf4F16 | 11.557 | 6 | −317.78259 | 0.008 | 0.0222 |
| VASP | r2scan+rvv10 | 600 | Hf4F16 | 11.557 | 32 | −317.78367 | 0.045 | 0.0213 |
| VASP | r2scan+rvv10 (spin) | 500 | Mo4F24 | 13.980 | 8 | −249.80265 |  | 0.0553 |
| VASP | r2scan+rvv10 | 600 | Mo4F24 | 13.336 | 6 | −249.78988 | −0.036 | 0.0077 |
| VASP | r2scan+rvv10 | 600 | Mo4F24 | 13.336 | 16 | −249.79214 | 0.004 | 0.0087 |
| VASP | r2scan+rvv10 (spin) | 500 | Hf6F24 | 12.062 | 8 | −476.41559 |  | 0.1046 |
| VASP | r2scan+rvv10 | 600 | Hf6F24 | 11.857 | 6 | −476.40001 | 0.163 | 0.0254 |
| VASP | r2scan+rvv10 | 600 | Hf6F24 | 11.857 | 21 | −476.40094 | 0.191 | 0.0243 |
| VASP | r2scan+rvv10 (spin) | 500 | Li1Mo1F6 | 12.493 | 14 | −70.50913 |  | 0.0771 |
| VASP | r2scan+rvv10 (spin) | 600 | Li1Mo1F6 | 11.931 | 18 | −70.52428 | 0.015 | 0.0041 |
| VASP | r2scan+rvv10 | 500 | Li1Mo1F6 | 11.931 | 30 | −70.20411 |  | 0.0275 |
| VASP | r2scan+rvv10 (spin) | 500 | Li1Mo1F6 | 11.931 | 30 | −70.52788 |  | 0.0092 |
| VASP | r2scan+rvv10 (spin) | 500 | Li2Mo2F12 | 11.931 | 52 | −141.24156 |  | 0.4363 |
| VASP | r2scan+rvv10 (spin) | 500 | Li1Mo1F6 | 11.931 | 36 | −70.52661 |  | 0.0084 |
| VASP | r2scan+rvv10 (spin) | 500 | Li2Mo2F12 | 11.931 | 15 | −141.05100 |  | 0.0107 |
| VASP | r2scan+rvv10 (spin) | 500 | Li2Mo2F12 | 11.931 | 52 | −141.26001 |  | 0.4459 |
| VASP | r2scan+rvv10 (spin) | 500 | Li1Mo1F6 | 11.929 | 50 | −70.62825 |  | 0.1869 |
| VASP | r2scan+rvv10 (spin) | 500 | Li1Mo1F6 | 11.931 | 18 | −70.52679 |  | 0.0089 |
| VASP | r2scan+rvv10 (spin) | 500 | Li1Mo1F6 | 11.928 | 50 | −70.63397 |  | 0.1426 |
| VASP | r2scan+rvv10 (spin) | 600 | Li2Mo2F12 | 12.025 | 20 | −141.30393 | −0.020 | 0.0015 |
| VASP | r2scan+rvv10 (spin) | 500 | Hf8F32 | 11.915 | 6 | −635.57654 |  | 0.0982 |
| VASP | r2scan+rvv10 | 600 | Hf8F32 | 11.664 | 4 | −635.54712 | 0.129 | 0.0127 |
| VASP | r2scan+rvv10 | 600 | Hf8F32 | 11.664 | 12 | −635.54594 | 0.142 | 0.0129 |
